# Thermal expansion and heat capacity: SrCuHg3Au2I12, polymorph S708

The nominal charges in SrCuHg3Au2I12 are Sr +2, Cu +2, Hg +2, Au +1 and I -1.

Thermal expansion and heat capacity of polymorph S708, from harmonic phonons in the learned potential
| At 300 K | Value | Error bar | The bar covers |
| --- | --- | --- | --- |
| Volume expansion, first order (10⁻⁶/K) | 85.8 | ±4.1 | supercell, mesh and strain; the two theories; the potential against DFT |
| Volume expansion, quasi-harmonic over volume (10⁻⁶/K) | 85.9 | ±12.8 | the two theories; the fit's range; the potential against DFT |
| Grüneisen parameter, αBV/Cv | 0.87 | ±0.04 | supercell, mesh and strain; the two theories; the potential against DFT |
| Cp (J/(K mol of atoms)) | 25.12 | ±0.11 | supercell, mesh and strain; the expansion's bar |
| Vibrational entropy (J/(K mol of atoms)) | 56.82 | ±0.03 | supercell, mesh and strain; the potential against DFT |
| Static bulk modulus (GPa) | 11.0 | ±0.1 | supercell, mesh and strain; the potential against DFT |
| Bulk modulus, quasi-harmonic over volume (GPa) | 10.0 | ±1.1 | the fit's range; the potential against DFT |
| Cp (J/(g K)) | 0.179 | ±0.001 | supercell, mesh and strain; the expansion's bar |
| Debye temperature of the hot limit, from the mean square frequency (K) | 181 | not calculated | nothing |

Linear expansion of S708 at 300 K, to first order (10⁻⁶/K)
| Run | Along a | Along b | Along c | Least principal value | Middle | Greatest |
| --- | --- | --- | --- | --- | --- | --- |
| Main | 16.6 | 41.4 | 39.6 | 4.9 | 28.7 | 52.1 |
| Repeated with other settings | 15.0 | 24.3 | 88.3 | −20.0 | 13.2 | 96.2 |

Against temperature
| T (K) | Volume expansion, first order (10⁻⁶/K) | Volume expansion, quasi-harmonic over volume (10⁻⁶/K) | Cp, first order (J/(g K)) | Bulk modulus, quasi-harmonic over volume (GPa) |
| --- | --- | --- | --- | --- |
| 100 | 81.7 | 88.3 | 0.156 | 10.4 |
| 200 | 85.1 | 88.7 | 0.174 | 10.2 |
| 300 | 85.8 | 85.9 | 0.179 | 10.0 |
| 400 | 86.0 | none | 0.182 | none |
| 600 | 86.2 | none | 0.186 | none |

Sources of the error bar on the first-order volume expansion of S708, added in quadrature
| Source | Arithmetic | Change (10⁻⁶/K) |
| --- | --- | --- |
| supercell, mesh and strain | 89.48 − 85.76 | 3.72 |
| the two theories | 85.90 − 85.76 | 0.14 |
| the potential against DFT | 85.76 × (1.00²/1.02 − 1) | −1.68 |

Limits and warnings
No bar covers anharmonicity beyond the quasi-harmonic level or the functional's error. The test against DFT enters only as overall ratios of the forces in a fixed cell, and strains nothing, so the potential's error can be far over these bars, most of all in the bulk modulus.
The two runs' linear values differ by over half of their range, so the anisotropy isn't resolved.
With the force constants interpolated between the supercell's own wave vectors, S708 has imaginary modes down to 0.01i THz, which are left out of any sum that meets them. They may be artefacts of that interpolation.
In S708 56% of the rms force at 300 K isn't harmonic, so its values at that temperature and above are rough.
For Cu in S708 44% of the rms force isn't harmonic at 100 K, so that element's motion is rough from there.
No separate long-range electric term is added to the phonons, so the splitting of longitudinal from transverse optical modes is missing at Γ and rough near it.
Values above room temperature assume that the phase survives.

Wall time and hardware
The relaxation and the phonons at rest, under strain and at each volume, with their tests, in the learned potential, for S708 (38 atoms in the cell): 9 s on one H100 and 20 CPU cores, both shared with up to five other calculations.


The route over volume fits a parabola to the phonons' free energy and entropy. On the same volumes, other polynomials give:
| T (K) | Fit | Volume expansion (10⁻⁶/K) | Bulk modulus (GPa) |
| --- | --- | --- | --- |
| 300 | Parabola, as above | 85.9 | 10.0 |
| 300 | Cubic | 53.3 | 14.6 |
| 300 | Quartic | 39.8 | 19.7 |
So these quasi-harmonic values hang on the fit's order, which no bar covers. The higher orders also follow the noise more, so they
  don't replace the parabola's.